# The linear electro-optic effect: Ti6Sn2PbBr36, polymorph F1

The nominal charges in Ti6Sn2PbBr36 are Ti +4, Sn +4, Pb +4 and Br -1.

## Ordering F1-10 (P1)

It stands for 51% of the polymorph at 300 K. Its modes are its own, so what follows isn't averaged with other orderings.

The modes are from r²SCAN+rVV10, and the response to a field from r²SCAN, in our DFT code.

A field changes the inverse of ε∞ by r times the field, which is the linear electro-optic effect. In a field too fast for the crystal to change its shape, r has two parts. The electrons' is −4d/n⁴ along a principal axis, from the second-harmonic tensor d that was calculated with the piezoelectricity. In pm/V, with the light's pairs xx, yy, zz, yz, xz and xy as rows and the field along x, y and z as columns, it is:

```
-0.035   0.029  -0.246
-0.552   0.024  -0.145
 0.381   0.052   0.127
-0.054  -0.145   0.055
-0.250  -0.059   0.374
 0.025  -0.539  -0.045
```

The ions' part comes from modes that both carry a dipole p and have a Raman tensor R. A field E moves the mode by p·E/ω², which changes ε∞ by 4πR/V times that. The dipoles and tensors are those calculated for the infrared and Raman spectra. Each mode gives the following to r₃₃, the largest entry of the whole, and to its own largest entry, in pm/V:

| cm⁻¹ | Symmetry | Size of p (e/√amu) | Size of R (Å²/√amu) | To r₃₃ | Its largest |
| --- | --- | --- | --- | --- | --- |
| 26.2 | A | 0.0136 | 0.153 | -0.0005 | 0.0224 |
| 26.6 | A | 0.0101 | 0.224 | -0.0164 | 0.0323 |
| 27.0 | A | 0.0206 | 0.411 | 0.0047 | 0.0830 |
| 28.2 | A | 0.0120 | 0.257 | 0.0483 | 0.0483 |
| 28.5 | A | 0.0142 | 0.218 | -0.0154 | 0.0481 |
| 28.9 | A | 0.0131 | 0.182 | -0.0078 | 0.0245 |
| 29.5 | A | 0.0078 | 0.141 | 0.0140 | 0.0140 |
| 31.4 | A | 0.0108 | 0.382 | -0.0036 | 0.0569 |
| 31.8 | A | 0.0105 | 0.193 | 0.0034 | 0.0137 |
| 32.2 | A | 0.0143 | 0.295 | 0.0004 | 0.0371 |
| 32.6 | A | 0.0092 | 0.346 | -0.0010 | 0.0292 |
| 33.0 | A | 0.0107 | 0.273 | 0.0020 | 0.0194 |
| 33.6 | A | 0.0049 | 0.194 | -0.0008 | 0.0059 |
| 34.8 | A | 0.0158 | 0.090 | -0.0118 | 0.0118 |
| 35.1 | A | 0.0177 | 0.362 | 0.0215 | 0.0516 |
| 35.6 | A | 0.0143 | 0.211 | 0.0033 | 0.0186 |
| 35.7 | A | 0.0087 | 0.231 | 0.0004 | 0.0105 |
| 36.1 | A | 0.0100 | 0.269 | -0.0018 | 0.0176 |
| 36.3 | A | 0.0102 | 0.264 | 0.0017 | 0.0194 |
| 37.2 | A | 0.0098 | 0.323 | -0.0114 | 0.0257 |
| 38.0 | A | 0.0112 | 0.477 | 0.0223 | 0.0321 |
| 38.2 | A | 0.0100 | 0.269 | -0.0008 | 0.0116 |
| 39.7 | A | 0.0101 | 0.521 | 0.0064 | 0.0239 |
| 40.3 | A | 0.0194 | 0.244 | -0.0075 | 0.0226 |
| 40.5 | A | 0.0238 | 0.357 | -0.0427 | 0.0519 |
| 40.8 | A | 0.0071 | 0.598 | 0.0070 | 0.0232 |
| 41.0 | A | 0.0017 | 0.232 | -0.0001 | 0.0033 |
| 41.2 | A | 0.0138 | 0.463 | 0.0025 | 0.0472 |
| 41.8 | A | 0.0144 | 0.412 | 0.0028 | 0.0298 |
| 42.9 | A | 0.0125 | 0.401 | -0.0062 | 0.0178 |
| 43.3 | A | 0.0193 | 0.320 | -0.0146 | 0.0292 |
| 43.7 | A | 0.0093 | 0.636 | 0.0094 | 0.0253 |
| 44.4 | A | 0.0087 | 0.479 | -0.0027 | 0.0279 |
| 45.0 | A | 0.0210 | 0.401 | 0.0277 | 0.0343 |
| 45.4 | A | 0.0079 | 0.287 | -0.0051 | 0.0090 |
| 45.6 | A | 0.0198 | 0.132 | -0.0012 | 0.0118 |
| 46.2 | A | 0.0111 | 0.232 | -0.0044 | 0.0126 |
| 46.8 | A | 0.0081 | 0.372 | 0.0004 | 0.0117 |
| 47.3 | A | 0.0036 | 0.704 | 0.0088 | 0.0100 |
| 48.0 | A | 0.0164 | 0.319 | 0.0001 | 0.0177 |
| 48.3 | A | 0.0138 | 0.197 | 0.0025 | 0.0096 |
| 48.8 | A | 0.0066 | 0.229 | 0.0008 | 0.0067 |
| 49.2 | A | 0.0172 | 0.154 | 0.0004 | 0.0100 |
| 50.2 | A | 0.0149 | 0.796 | -0.0031 | 0.0418 |
| 51.3 | A | 0.0182 | 0.415 | 0.0005 | 0.0248 |
| 51.6 | A | 0.0169 | 0.598 | 0.0233 | 0.0348 |
| 52.1 | A | 0.0121 | 0.675 | -0.0010 | 0.0233 |
| 53.0 | A | 0.0172 | 0.675 | -0.0283 | 0.0292 |
| 53.9 | A | 0.0190 | 0.539 | -0.0002 | 0.0231 |
| 55.4 | A | 0.0130 | 0.421 | 0.0157 | 0.0157 |
| 55.5 | A | 0.0080 | 0.362 | 0.0070 | 0.0077 |
| 62.6 | A | 0.0155 | 0.781 | -0.0032 | 0.0283 |
| 64.5 | A | 0.0186 | 1.196 | -0.0106 | 0.0459 |
| 66.9 | A | 0.0380 | 1.975 | -0.0444 | 0.1176 |
| 67.9 | A | 0.0575 | 1.344 | -0.0212 | 0.1375 |
| 69.9 | A | 0.0298 | 0.632 | 0.0126 | 0.0274 |
| 70.5 | A | 0.0881 | 1.484 | -0.0055 | 0.2198 |
| 71.6 | A | 0.0950 | 1.849 | 0.2234 | 0.2610 |
| 73.4 | A | 0.0757 | 1.453 | -0.1386 | 0.1573 |
| 74.1 | A | 0.0418 | 1.392 | -0.0105 | 0.1084 |
| 74.8 | A | 0.0206 | 0.569 | -0.0041 | 0.0154 |
| 75.9 | A | 0.0326 | 1.308 | -0.0438 | 0.0591 |
| 76.4 | A | 0.0368 | 1.159 | 0.0087 | 0.0530 |
| 77.3 | A | 0.0286 | 0.743 | 0.0209 | 0.0356 |
| 78.4 | A | 0.0152 | 1.139 | 0.0024 | 0.0246 |
| 78.8 | A | 0.0217 | 0.552 | 0.0074 | 0.0243 |
| 79.8 | A | 0.0332 | 0.495 | 0.0015 | 0.0270 |
| 80.0 | A | 0.0223 | 1.827 | 0.0215 | 0.0594 |
| 81.0 | A | 0.0164 | 1.230 | 0.0016 | 0.0198 |
| 81.3 | A | 0.0501 | 2.807 | -0.0087 | 0.2463 |
| 81.9 | A | 0.1457 | 1.595 | 0.0167 | 0.2211 |
| 82.3 | A | 0.0436 | 3.291 | 0.0661 | 0.2332 |
| 84.5 | A | 0.1213 | 3.028 | -0.0311 | 0.4075 |
| 84.6 | A | 0.1148 | 1.924 | -0.1002 | 0.3497 |
| 85.2 | A | 0.0546 | 1.238 | 0.0218 | 0.0533 |
| 85.7 | A | 0.0336 | 3.185 | 0.0575 | 0.1537 |
| 86.3 | A | 0.0517 | 3.494 | 0.0662 | 0.2851 |
| 87.1 | A | 0.0464 | 1.638 | 0.0482 | 0.0956 |
| 87.2 | A | 0.0312 | 1.960 | 0.0541 | 0.0723 |
| 87.5 | A | 0.0126 | 3.142 | 0.0034 | 0.0505 |
| 87.8 | A | 0.0346 | 0.941 | -0.0003 | 0.0311 |
| 88.0 | A | 0.0415 | 0.645 | -0.0061 | 0.0217 |
| 88.6 | A | 0.0123 | 1.465 | -0.0082 | 0.0144 |
| 88.7 | A | 0.0259 | 0.691 | -0.0041 | 0.0201 |
| 89.1 | A | 0.0107 | 0.847 | 0.0001 | 0.0107 |
| 89.3 | A | 0.0156 | 1.350 | -0.0118 | 0.0158 |
| 89.4 | A | 0.0183 | 1.130 | 0.0014 | 0.0167 |
| 89.7 | A | 0.0336 | 1.913 | 0.0266 | 0.0945 |
| 90.0 | A | 0.0136 | 0.344 | -0.0010 | 0.0061 |
| 90.1 | A | 0.0367 | 0.820 | 0.0390 | 0.0390 |
| 90.4 | A | 0.0454 | 1.628 | 0.0069 | 0.0989 |
| 90.7 | A | 0.0106 | 0.973 | 0.0127 | 0.0138 |
| 91.5 | A | 0.0161 | 0.589 | 0.0007 | 0.0141 |
| 92.2 | A | 0.0215 | 0.292 | 0.0075 | 0.0099 |
| 92.3 | A | 0.0203 | 0.223 | -0.0013 | 0.0032 |
| 93.0 | A | 0.0332 | 0.190 | -0.0007 | 0.0074 |
| 185.7 | A | 0.0028 | 11.555 | 0.0002 | 0.0101 |
| 212.3 | A | 0.0205 | 6.228 | -0.0191 | 0.0244 |
| 212.6 | A | 0.0124 | 3.668 | -0.0086 | 0.0098 |
| 220.3 | A | 0.2470 | 3.066 | -0.0445 | 0.1014 |
| 220.8 | A | 0.2603 | 2.923 | 0.1140 | 0.1140 |
| 221.5 | A | 0.2544 | 2.796 | -0.0474 | 0.0957 |
| 230.9 | A | 0.0030 | 2.082 | -0.0010 | 0.0010 |
| 231.0 | A | 0.0045 | 1.163 | 0.0006 | 0.0008 |
| 231.0 | A | 0.0029 | 1.185 | 0.0003 | 0.0006 |
| 231.2 | A | 0.0052 | 2.507 | 0.0011 | 0.0022 |
| 231.4 | A | 0.0052 | 8.127 | 0.0017 | 0.0073 |
| 231.5 | A | 0.0061 | 4.164 | 0.0038 | 0.0038 |
| 266.3 | A | 0.4435 | 1.262 | -0.0332 | 0.0585 |
| 268.7 | A | 0.2198 | 1.701 | 0.0062 | 0.0322 |
| 269.3 | A | 0.3978 | 2.168 | -0.0435 | 0.0877 |
| 270.0 | A | 0.3097 | 1.962 | 0.0276 | 0.0558 |
| 270.6 | A | 0.1611 | 1.090 | 0.0020 | 0.0273 |
| 271.9 | A | 0.3541 | 1.172 | 0.0014 | 0.0889 |
| 377.6 | A | 0.7188 | 0.737 | 0.0169 | 0.0329 |
| 378.0 | A | 0.8019 | 0.968 | -0.0166 | 0.0469 |
| 379.0 | A | 0.4486 | 0.388 | -0.0086 | 0.0109 |
| 380.1 | A | 0.5639 | 0.629 | -0.0013 | 0.0250 |
| 381.0 | A | 0.8166 | 0.838 | -0.0144 | 0.0303 |
| 381.2 | A | 0.3116 | 1.000 | 0.0163 | 0.0196 |
| 382.6 | A | 0.5644 | 0.616 | 0.0103 | 0.0212 |
| 383.8 | A | 0.5249 | 0.991 | -0.0002 | 0.0342 |
| 385.3 | A | 0.1474 | 0.962 | 0.0026 | 0.0099 |
| 386.1 | A | 0.3233 | 1.324 | 0.0080 | 0.0249 |
| 387.6 | A | 0.1989 | 0.893 | 0.0003 | 0.0083 |
| 388.0 | A | 0.3360 | 1.108 | 0.0016 | 0.0222 |
| 389.8 | A | 0.3456 | 0.869 | -0.0041 | 0.0168 |
| 390.5 | A | 0.1070 | 1.016 | 0.0005 | 0.0059 |
| 391.2 | A | 0.0374 | 1.083 | 0.0016 | 0.0029 |
| 392.4 | A | 0.2620 | 0.363 | -0.0001 | 0.0041 |
| 393.1 | A | 0.1228 | 0.769 | -0.0030 | 0.0041 |
| 394.1 | A | 0.0558 | 0.980 | -0.0015 | 0.0028 |

Together with the electrons' part, the tensor at zero strain is:

```
-0.014   0.069  -0.342
-0.387  -0.136  -0.204
 0.218   0.028   0.419
-0.057  -0.148   0.081
-0.307  -0.111   0.219
 0.088  -0.368   0.038
```

So r₃₃ is 0.127 from the electrons plus 0.292 from the ions, or 0.419 pm/V. The estimate for d gives an error of 0.002, an error of 0.707 Å² in each atom's Raman slopes 0.068, the tests of the frequencies 0.000 and the error of ε∞ 0.001, which is 0.068 in quadrature. A slow field also strains the crystal, which adds a part that isn't included. The light's frequency is taken as zero.

The error bars are numerical, and rounded up. They leave out the functional's own error, which is usually the larger, and all effects of temperature.

## Ordering F1-1 (I222)

It stands for 25% of the polymorph at 300 K. Its modes are its own, so what follows isn't averaged with other orderings.

The modes are from r²SCAN+rVV10, and the response to a field from r²SCAN, in our DFT code.

A field changes the inverse of ε∞ by r times the field, which is the linear electro-optic effect. In a field too fast for the crystal to change its shape, r has two parts. The electrons' is −4d/n⁴ along a principal axis, from the second-harmonic tensor d that was calculated with the piezoelectricity. In pm/V, with the light's pairs xx, yy, zz, yz, xz and xy as rows and the field along x, y and z as columns, it is:

```
 0.000   0.000   0.000
 0.000   0.000   0.000
 0.000   0.000   0.000
-1.142   0.000   0.000
 0.000  -1.139   0.000
 0.000   0.000  -1.101
```

The ions' part comes from modes that both carry a dipole p and have a Raman tensor R. A field E moves the mode by p·E/ω², which changes ε∞ by 4πR/V times that. The dipoles and tensors are those calculated for the infrared and Raman spectra. Each mode gives the following to r₄₁, the largest entry of the whole, and to its own largest entry, in pm/V:

| cm⁻¹ | Symmetry | Size of p (e/√amu) | Size of R (Å²/√amu) | To r₄₁ | Its largest |
| --- | --- | --- | --- | --- | --- |
| 25.4 | B1 | 0.0137 | 0.290 | 0.0000 | 0.0773 |
| 26.3 | B3 | 0.0061 | 0.079 | 0.0089 | 0.0089 |
| 26.4 | B2 | 0.0088 | 0.066 | 0.0000 | 0.0108 |
| 29.1 | B2 | 0.0115 | 0.063 | 0.0000 | 0.0111 |
| 29.1 | B1 | 0.0182 | 0.372 | 0.0000 | 0.1002 |
| 29.5 | B3 | 0.0171 | 0.128 | 0.0327 | 0.0327 |
| 30.8 | B3 | 0.0197 | 0.024 | 0.0063 | 0.0063 |
| 32.4 | B3 | 0.0025 | 0.452 | -0.0138 | 0.0138 |
| 32.5 | B2 | 0.0065 | 0.077 | 0.0000 | 0.0061 |
| 33.7 | B3 | 0.0115 | 0.538 | -0.0709 | 0.0709 |
| 34.3 | B1 | 0.0034 | 0.133 | 0.0000 | 0.0048 |
| 35.2 | B1 | 0.0090 | 0.110 | 0.0000 | 0.0100 |
| 35.5 | B3 | 0.0088 | 0.263 | -0.0237 | 0.0237 |
| 35.6 | B2 | 0.0070 | 0.039 | 0.0000 | 0.0028 |
| 36.4 | B2 | 0.0363 | 0.050 | 0.0000 | 0.0178 |
| 36.6 | B1 | 0.0243 | 0.320 | 0.0000 | 0.0727 |
| 37.8 | B3 | 0.0048 | 0.219 | 0.0095 | 0.0095 |
| 38.5 | B2 | 0.0011 | 0.137 | 0.0000 | 0.0013 |
| 39.8 | B3 | 0.0084 | 0.067 | 0.0046 | 0.0046 |
| 39.9 | B2 | 0.0064 | 0.083 | 0.0000 | 0.0043 |
| 40.3 | B1 | 0.0090 | 0.831 | 0.0000 | 0.0572 |
| 40.9 | B1 | 0.0046 | 0.244 | 0.0000 | 0.0084 |
| 42.6 | B2 | 0.0130 | 0.374 | 0.0000 | 0.0347 |
| 42.6 | B1 | 0.0069 | 0.140 | 0.0000 | 0.0067 |
| 43.3 | B3 | 0.0056 | 0.026 | 0.0010 | 0.0010 |
| 44.8 | B3 | 0.0343 | 0.558 | 0.1240 | 0.1240 |
| 45.7 | B1 | 0.0066 | 0.198 | 0.0000 | 0.0078 |
| 46.0 | B2 | 0.0014 | 0.217 | 0.0000 | 0.0018 |
| 46.2 | B2 | 0.0221 | 0.130 | 0.0000 | 0.0173 |
| 46.5 | B3 | 0.0192 | 0.341 | -0.0394 | 0.0394 |
| 47.1 | B1 | 0.0220 | 0.385 | 0.0000 | 0.0478 |
| 48.4 | B3 | 0.0000 | 0.113 | 0.0000 | 0.0000 |
| 48.7 | B2 | 0.0011 | 0.116 | 0.0000 | 0.0007 |
| 49.4 | B3 | 0.0151 | 0.230 | -0.0184 | 0.0184 |
| 50.7 | B1 | 0.0143 | 0.352 | 0.0000 | 0.0245 |
| 51.3 | B1 | 0.0142 | 0.749 | 0.0000 | 0.0504 |
| 52.1 | B1 | 0.0001 | 0.598 | 0.0000 | 0.0002 |
| 52.4 | B3 | 0.0182 | 0.503 | 0.0431 | 0.0431 |
| 53.3 | B2 | 0.0107 | 0.193 | 0.0000 | 0.0093 |
| 54.4 | B3 | 0.0047 | 0.626 | 0.0129 | 0.0129 |
| 56.2 | B2 | 0.0430 | 0.411 | 0.0000 | 0.0722 |
| 61.5 | B1 | 0.0539 | 1.519 | 0.0000 | 0.2709 |
| 70.0 | B1 | 0.0707 | 1.618 | 0.0000 | 0.2912 |
| 71.1 | B2 | 0.1142 | 1.810 | 0.0000 | 0.5285 |
| 71.4 | B3 | 0.0783 | 2.080 | 0.4144 | 0.4144 |
| 71.6 | B1 | 0.1190 | 2.587 | 0.0000 | 0.7497 |
| 73.9 | B2 | 0.0228 | 0.327 | 0.0000 | 0.0177 |
| 74.3 | B3 | 0.0456 | 1.326 | 0.1418 | 0.1418 |
| 77.0 | B2 | 0.0615 | 0.759 | 0.0000 | 0.1020 |
| 77.0 | B3 | 0.0451 | 1.158 | 0.1143 | 0.1143 |
| 78.0 | B2 | 0.0063 | 0.126 | 0.0000 | 0.0017 |
| 79.6 | B1 | 0.0238 | 0.357 | 0.0000 | 0.0168 |
| 80.3 | B1 | 0.0059 | 0.139 | 0.0000 | 0.0016 |
| 82.9 | B2 | 0.0233 | 0.187 | 0.0000 | 0.0082 |
| 84.4 | B3 | 0.1015 | 1.771 | 0.3270 | 0.3270 |
| 84.5 | B1 | 0.0805 | 0.824 | 0.0000 | 0.1161 |
| 84.6 | B2 | 0.1236 | 2.218 | 0.0000 | 0.4956 |
| 85.5 | B2 | 0.0180 | 0.189 | 0.0000 | 0.0060 |
| 85.7 | B3 | 0.0064 | 0.197 | 0.0022 | 0.0022 |
| 88.0 | B1 | 0.0116 | 0.374 | 0.0000 | 0.0070 |
| 88.2 | B2 | 0.0957 | 1.990 | 0.0000 | 0.3167 |
| 88.2 | B3 | 0.0013 | 0.164 | 0.0004 | 0.0004 |
| 88.3 | B1 | 0.0232 | 0.167 | 0.0000 | 0.0062 |
| 88.4 | B2 | 0.0133 | 0.297 | 0.0000 | 0.0065 |
| 88.4 | B1 | 0.0189 | 2.586 | 0.0000 | 0.0779 |
| 89.2 | B3 | 0.0303 | 1.840 | 0.0910 | 0.0910 |
| 89.3 | B3 | 0.0124 | 1.793 | -0.0360 | 0.0360 |
| 90.1 | B3 | 0.0423 | 0.952 | -0.0642 | 0.0642 |
| 90.3 | B2 | 0.0230 | 0.124 | 0.0000 | 0.0045 |
| 90.3 | B1 | 0.0028 | 0.033 | 0.0000 | 0.0001 |
| 91.3 | B3 | 0.0191 | 0.128 | 0.0038 | 0.0038 |
| 91.6 | B2 | 0.0120 | 0.098 | 0.0000 | 0.0018 |
| 92.0 | B1 | 0.0074 | 0.058 | 0.0000 | 0.0006 |
| 212.6 | B1 | 0.0025 | 0.088 | 0.0000 | 0.0001 |
| 219.7 | B1 | 0.2480 | 3.251 | 0.0000 | 0.2086 |
| 221.7 | B2 | 0.2635 | 2.404 | 0.0000 | 0.1667 |
| 222.0 | B3 | 0.2502 | 3.012 | -0.1984 | 0.1984 |
| 230.8 | B2 | 0.0059 | 0.571 | 0.0000 | 0.0008 |
| 231.0 | B1 | 0.0009 | 0.063 | 0.0000 | 0.0000 |
| 231.3 | B2 | 0.0008 | 0.221 | 0.0000 | 0.0000 |
| 231.3 | B3 | 0.0063 | 0.355 | -0.0005 | 0.0005 |
| 266.3 | B1 | 0.3929 | 1.683 | 0.0000 | 0.1165 |
| 269.8 | B3 | 0.1127 | 0.707 | -0.0142 | 0.0142 |
| 270.0 | B2 | 0.0797 | 0.300 | 0.0000 | 0.0042 |
| 270.3 | B2 | 0.4937 | 1.876 | 0.0000 | 0.1639 |
| 271.1 | B3 | 0.4534 | 2.068 | -0.1654 | 0.1654 |
| 376.7 | B1 | 1.0868 | 0.572 | 0.0000 | 0.0547 |
| 377.6 | B3 | 0.6175 | 1.287 | -0.0723 | 0.0723 |
| 380.5 | B1 | 0.0669 | 1.424 | 0.0000 | 0.0082 |
| 380.9 | B3 | 0.0066 | 0.530 | -0.0003 | 0.0003 |
| 380.9 | B2 | 0.0697 | 0.231 | 0.0000 | 0.0014 |
| 381.2 | B2 | 1.0703 | 2.011 | 0.0000 | 0.1915 |
| 386.0 | B3 | 0.9289 | 0.867 | 0.0701 | 0.0701 |
| 386.4 | B1 | 0.0152 | 0.744 | 0.0000 | 0.0009 |
| 387.9 | B3 | 0.0799 | 1.259 | -0.0087 | 0.0087 |
| 388.0 | B2 | 0.0139 | 0.711 | 0.0000 | 0.0008 |
| 388.9 | B3 | 0.0673 | 0.111 | 0.0006 | 0.0006 |
| 389.1 | B2 | 0.0207 | 0.272 | 0.0000 | 0.0005 |
| 391.1 | B1 | 0.0242 | 1.204 | 0.0000 | 0.0024 |
| 393.0 | B1 | 0.0200 | 0.472 | 0.0000 | 0.0008 |

Together with the electrons' part, the tensor at zero strain is:

```
 0.000   0.000   0.000
 0.000   0.000   0.000
 0.000   0.000   0.000
-0.460   0.000   0.000
 0.000  -0.271   0.000
 0.000   0.000   0.229
```

So r₄₁ is -1.142 from the electrons plus 0.682 from the ions, or -0.460 pm/V. The estimate for d gives an error of 0.027, an error of 0.602 Å² in each atom's Raman slopes 0.050, the tests of the frequencies 0.000 and the error of ε∞ 0.007, which is 0.057 in quadrature. A slow field also strains the crystal, which adds a part that isn't included. The light's frequency is taken as zero.

The error bars are numerical, and rounded up. They leave out the functional's own error, which is usually the larger, and all effects of temperature.

## Ordering F1-18 (P1)

It stands for 13% of the polymorph at 300 K. Its modes are its own, so what follows isn't averaged with other orderings.

The modes are from r²SCAN+rVV10, and the response to a field from r²SCAN, in our DFT code.

A field changes the inverse of ε∞ by r times the field, which is the linear electro-optic effect. In a field too fast for the crystal to change its shape, r has two parts. The electrons' is −4d/n⁴ along a principal axis, from the second-harmonic tensor d that was calculated with the piezoelectricity. In pm/V, with the light's pairs xx, yy, zz, yz, xz and xy as rows and the field along x, y and z as columns, it is:

```
 0.391  -0.102  -0.131
-1.659   0.381  -0.044
 2.129  -0.028  -0.184
 0.016  -0.039  -0.030
-0.136  -0.013   2.081
-0.107  -1.618   0.039
```

The ions' part comes from modes that both carry a dipole p and have a Raman tensor R. A field E moves the mode by p·E/ω², which changes ε∞ by 4πR/V times that. The dipoles and tensors are those calculated for the infrared and Raman spectra. Each mode gives the following to r₅₃, the largest entry of the whole, and to its own largest entry, in pm/V:

| cm⁻¹ | Symmetry | Size of p (e/√amu) | Size of R (Å²/√amu) | To r₅₃ | Its largest |
| --- | --- | --- | --- | --- | --- |
| 26.0 | A | 0.0204 | 0.444 | 0.1003 | 0.1003 |
| 26.4 | A | 0.0154 | 0.311 | 0.0703 | 0.0703 |
| 27.5 | A | 0.0104 | 0.074 | 0.0014 | 0.0108 |
| 28.1 | A | 0.0198 | 0.164 | 0.0068 | 0.0288 |
| 28.4 | A | 0.0122 | 0.120 | 0.0122 | 0.0184 |
| 29.3 | A | 0.0095 | 0.437 | 0.0091 | 0.0383 |
| 30.1 | A | 0.0069 | 0.294 | -0.0105 | 0.0166 |
| 31.1 | A | 0.0193 | 0.346 | 0.0014 | 0.1006 |
| 31.7 | A | 0.0026 | 0.148 | 0.0008 | 0.0021 |
| 31.9 | A | 0.0154 | 0.209 | -0.0060 | 0.0297 |
| 32.6 | A | 0.0101 | 0.270 | 0.0000 | 0.0200 |
| 32.7 | A | 0.0068 | 0.205 | 0.0138 | 0.0138 |
| 32.9 | A | 0.0073 | 0.300 | 0.0111 | 0.0111 |
| 34.5 | A | 0.0181 | 0.270 | 0.0044 | 0.0301 |
| 34.9 | A | 0.0161 | 0.454 | 0.0028 | 0.0572 |
| 35.1 | A | 0.0171 | 0.316 | 0.0077 | 0.0264 |
| 35.8 | A | 0.0041 | 0.231 | 0.0024 | 0.0060 |
| 36.1 | A | 0.0097 | 0.108 | 0.0049 | 0.0069 |
| 36.3 | A | 0.0128 | 0.377 | 0.0339 | 0.0339 |
| 37.2 | A | 0.0226 | 0.472 | 0.0311 | 0.0531 |
| 37.4 | A | 0.0142 | 0.459 | 0.0071 | 0.0484 |
| 38.1 | A | 0.0104 | 0.515 | 0.0003 | 0.0335 |
| 39.0 | A | 0.0117 | 0.300 | 0.0022 | 0.0169 |
| 39.5 | A | 0.0247 | 0.520 | 0.0189 | 0.0770 |
| 40.1 | A | 0.0108 | 0.213 | 0.0032 | 0.0134 |
| 40.8 | A | 0.0052 | 0.334 | 0.0023 | 0.0082 |
| 40.9 | A | 0.0077 | 0.159 | 0.0000 | 0.0091 |
| 41.5 | A | 0.0151 | 0.086 | -0.0051 | 0.0051 |
| 41.9 | A | 0.0169 | 0.219 | 0.0023 | 0.0230 |
| 42.3 | A | 0.0075 | 0.501 | 0.0149 | 0.0149 |
| 42.9 | A | 0.0176 | 0.333 | -0.0055 | 0.0230 |
| 43.3 | A | 0.0094 | 0.431 | -0.0086 | 0.0149 |
| 43.9 | A | 0.0192 | 0.450 | 0.0251 | 0.0284 |
| 45.0 | A | 0.0154 | 0.165 | 0.0015 | 0.0124 |
| 45.3 | A | 0.0213 | 0.099 | 0.0003 | 0.0086 |
| 45.7 | A | 0.0106 | 0.311 | -0.0058 | 0.0150 |
| 45.9 | A | 0.0131 | 0.177 | -0.0013 | 0.0083 |
| 46.2 | A | 0.0182 | 0.613 | 0.0548 | 0.0548 |
| 47.1 | A | 0.0079 | 0.555 | 0.0001 | 0.0216 |
| 47.5 | A | 0.0160 | 0.117 | 0.0008 | 0.0078 |
| 47.7 | A | 0.0098 | 0.355 | -0.0006 | 0.0215 |
| 48.3 | A | 0.0145 | 0.223 | -0.0030 | 0.0131 |
| 48.9 | A | 0.0122 | 0.153 | -0.0012 | 0.0048 |
| 50.6 | A | 0.0127 | 0.636 | 0.0026 | 0.0406 |
| 50.9 | A | 0.0066 | 0.486 | 0.0071 | 0.0161 |
| 51.5 | A | 0.0154 | 0.741 | 0.0232 | 0.0254 |
| 52.1 | A | 0.0165 | 0.464 | 0.0083 | 0.0286 |
| 53.2 | A | 0.0073 | 0.330 | 0.0041 | 0.0080 |
| 53.8 | A | 0.0209 | 0.241 | -0.0051 | 0.0101 |
| 54.3 | A | 0.0059 | 0.483 | 0.0005 | 0.0070 |
| 54.9 | A | 0.0045 | 0.360 | 0.0014 | 0.0063 |
| 62.8 | A | 0.0102 | 0.828 | -0.0003 | 0.0229 |
| 65.2 | A | 0.0226 | 1.115 | 0.0003 | 0.0864 |
| 66.4 | A | 0.0850 | 2.364 | 0.2330 | 0.3205 |
| 69.0 | A | 0.0763 | 1.670 | 0.3112 | 0.3112 |
| 69.5 | A | 0.0487 | 1.114 | 0.0109 | 0.1117 |
| 70.4 | A | 0.0596 | 1.375 | 0.0095 | 0.1122 |
| 71.4 | A | 0.0517 | 1.037 | 0.0792 | 0.0792 |
| 72.5 | A | 0.0325 | 0.693 | 0.0111 | 0.0400 |
| 73.3 | A | 0.0811 | 1.420 | 0.0078 | 0.2588 |
| 74.4 | A | 0.0227 | 0.604 | 0.0073 | 0.0287 |
| 75.6 | A | 0.0537 | 0.819 | 0.0431 | 0.0602 |
| 76.1 | A | 0.0334 | 0.882 | 0.0018 | 0.0456 |
| 76.9 | A | 0.0252 | 0.766 | 0.0195 | 0.0292 |
| 78.1 | A | 0.0164 | 0.987 | 0.0068 | 0.0162 |
| 78.9 | A | 0.0192 | 1.130 | -0.0001 | 0.0389 |
| 79.7 | A | 0.0341 | 1.336 | 0.0039 | 0.0755 |
| 80.4 | A | 0.0072 | 1.224 | 0.0076 | 0.0156 |
| 80.6 | A | 0.0163 | 1.098 | 0.0092 | 0.0189 |
| 81.1 | A | 0.0305 | 2.288 | -0.0029 | 0.1185 |
| 81.8 | A | 0.0134 | 3.958 | 0.0025 | 0.0898 |
| 84.0 | A | 0.0803 | 2.106 | -0.0109 | 0.2149 |
| 84.7 | A | 0.0611 | 1.876 | 0.0231 | 0.1193 |
| 85.1 | A | 0.1365 | 1.966 | -0.0908 | 0.3652 |
| 85.5 | A | 0.1150 | 2.142 | 0.2075 | 0.2075 |
| 85.7 | A | 0.1079 | 1.595 | 0.0563 | 0.2417 |
| 86.1 | A | 0.0656 | 3.611 | -0.1652 | 0.4167 |
| 86.2 | A | 0.0684 | 3.649 | 0.0349 | 0.3489 |
| 87.3 | A | 0.0345 | 1.713 | 0.0022 | 0.0675 |
| 87.4 | A | 0.0241 | 1.999 | -0.0023 | 0.0534 |
| 87.6 | A | 0.0395 | 1.457 | -0.0018 | 0.0710 |
| 88.1 | A | 0.0247 | 1.656 | 0.0088 | 0.0581 |
| 88.2 | A | 0.0114 | 1.008 | 0.0028 | 0.0151 |
| 88.4 | A | 0.0297 | 1.145 | 0.0081 | 0.0494 |
| 88.7 | A | 0.0162 | 1.131 | 0.0006 | 0.0199 |
| 88.9 | A | 0.0134 | 1.515 | -0.0024 | 0.0218 |
| 89.2 | A | 0.0174 | 0.823 | 0.0050 | 0.0124 |
| 89.4 | A | 0.0270 | 0.965 | -0.0235 | 0.0235 |
| 89.6 | A | 0.0406 | 1.191 | 0.0065 | 0.0789 |
| 89.9 | A | 0.0090 | 0.256 | 0.0012 | 0.0017 |
| 90.1 | A | 0.0180 | 0.923 | -0.0008 | 0.0241 |
| 90.8 | A | 0.0179 | 1.493 | 0.0004 | 0.0338 |
| 91.2 | A | 0.0404 | 0.371 | -0.0042 | 0.0169 |
| 91.9 | A | 0.0195 | 0.616 | 0.0003 | 0.0171 |
| 92.1 | A | 0.0224 | 0.496 | 0.0001 | 0.0147 |
| 92.9 | A | 0.0327 | 0.240 | 0.0002 | 0.0115 |
| 186.6 | A | 0.0269 | 11.381 | 0.0046 | 0.0792 |
| 212.0 | A | 0.0060 | 5.587 | 0.0000 | 0.0066 |
| 212.9 | A | 0.0252 | 5.125 | 0.0002 | 0.0238 |
| 220.4 | A | 0.2709 | 3.066 | -0.0423 | 0.1361 |
| 221.5 | A | 0.2648 | 3.081 | -0.1294 | 0.1294 |
| 222.9 | A | 0.2406 | 3.090 | -0.0411 | 0.1682 |
| 230.9 | A | 0.0105 | 0.834 | -0.0002 | 0.0013 |
| 230.9 | A | 0.0024 | 2.888 | 0.0001 | 0.0011 |
| 231.0 | A | 0.0035 | 0.374 | 0.0000 | 0.0004 |
| 231.2 | A | 0.0029 | 1.726 | 0.0000 | 0.0007 |
| 231.4 | A | 0.0091 | 5.401 | -0.0001 | 0.0072 |
| 231.5 | A | 0.0055 | 7.341 | 0.0000 | 0.0069 |
| 266.5 | A | 0.4532 | 0.822 | -0.0198 | 0.0462 |
| 267.9 | A | 0.3852 | 0.950 | 0.0019 | 0.0422 |
| 268.6 | A | 0.2011 | 1.683 | 0.0072 | 0.0401 |
| 269.9 | A | 0.2624 | 2.105 | 0.0055 | 0.0961 |
| 271.8 | A | 0.3282 | 0.983 | 0.0082 | 0.0513 |
| 273.2 | A | 0.2320 | 1.913 | -0.0263 | 0.0594 |
| 378.1 | A | 0.9060 | 0.794 | 0.0464 | 0.0471 |
| 378.6 | A | 0.5268 | 0.373 | -0.0040 | 0.0116 |
| 378.7 | A | 0.3621 | 0.489 | 0.0003 | 0.0161 |
| 379.3 | A | 0.5762 | 0.298 | -0.0009 | 0.0121 |
| 380.2 | A | 0.8823 | 0.577 | -0.0001 | 0.0416 |
| 381.2 | A | 0.3311 | 0.633 | 0.0000 | 0.0123 |
| 383.1 | A | 0.7921 | 0.887 | -0.0004 | 0.0451 |
| 384.8 | A | 0.0431 | 1.036 | 0.0006 | 0.0020 |
| 385.5 | A | 0.3257 | 0.672 | 0.0020 | 0.0104 |
| 386.0 | A | 0.2872 | 0.918 | 0.0016 | 0.0156 |
| 386.8 | A | 0.2011 | 0.850 | -0.0046 | 0.0068 |
| 387.8 | A | 0.2443 | 1.152 | -0.0011 | 0.0131 |
| 388.9 | A | 0.2085 | 0.833 | -0.0017 | 0.0126 |
| 390.7 | A | 0.2143 | 0.915 | 0.0058 | 0.0116 |
| 392.3 | A | 0.0400 | 0.680 | 0.0003 | 0.0016 |
| 392.8 | A | 0.1827 | 0.634 | -0.0008 | 0.0061 |
| 393.4 | A | 0.2278 | 0.583 | -0.0001 | 0.0064 |
| 394.3 | A | 0.0784 | 0.784 | -0.0006 | 0.0038 |

Together with the electrons' part, the tensor at zero strain is:

```
 0.538  -0.063  -0.223
-2.136   0.323  -0.143
 2.806   0.042  -0.164
 0.017  -0.019   0.004
-0.139   0.119   3.151
-0.194  -2.596  -0.022
```

So r₅₃ is 2.081 from the electrons plus 1.071 from the ions, or 3.151 pm/V. The estimate for d gives an error under 0.001, an error of 0.0409 Å² in each atom's Raman slopes 0.004, the tests of the frequencies 0.001 and the error of ε∞ 0.003, which is 0.005 in quadrature. A slow field also strains the crystal, which adds a part that isn't included. The light's frequency is taken as zero.

The error bars are numerical, and rounded up. They leave out the functional's own error, which is usually the larger, and all effects of temperature.
